# A search for the first reaction for S1: Nb5Ag3Cl28

Its self-consistent runs, the preliminary ones and those for corrections included. Energies and band edges depend on the cutoff and k-points, and different programs and functionals share no zero
| Program | Functional | Cutoff (eV) | Cell | Å³/atom | k-points | Energy (eV) | Pressure (GPa) | Largest force (eV/Å) |
| --- | --- | --- | --- | --- | --- | --- | --- | --- |
| VASP | r2scan+rvv10 (spin) | 500 | Ag1Cl1 | 21.444 | 10 | −25.80402 |  | 0.0000 |
| VASP | r2scan+rvv10 | 600 | Ag1Cl1 | 20.829 | 8 | −25.82017 | 0.029 | 0.0000 |
| VASP | r2scan+rvv10 | 600 | Ag1Cl1 | 20.829 | 29 | −25.83056 | 0.046 | 0.0000 |
| VASP | r2scan+rvv10 (spin) | 500 | Nb6Cl30 | 30.411 | 3 | −383.22702 |  | 0.1323 |
| VASP | r2scan+rvv10 | 600 | Nb6Cl30 | 25.971 | 3 | −384.01108 | −0.011 | 0.0137 |
| VASP | r2scan+rvv10 | 600 | Nb6Cl30 | 25.932 | 3 | −384.01145 | 0.004 | 0.0036 |
| VASP | r2scan+rvv10 | 600 | Nb6Cl30 | 25.932 | 11 | −384.01186 | 0.095 | 0.0039 |
| VASP | r2scan+rvv10 (spin) | 500 | Ag1Cl2 | 25.494 | 21 | −31.83438 |  | 0.0533 |
| VASP | r2scan+rvv10 (spin) | 600 | Ag1Cl2 | 24.222 | 21 | −31.88560 | 0.022 | 0.0052 |
| VASP | r2scan+rvv10 (spin) | 600 | Ag1Cl2 | 24.222 | 112 | −31.88723 | 0.079 | 0.0032 |
| VASP | r2scan+rvv10 | 500 | Ag1Cl2 | 24.222 | 59 | −31.78641 |  | 0.0497 |
| VASP | r2scan+rvv10 (spin) | 500 | Ag1Cl2 | 24.222 | 59 | −31.86344 |  | 0.0053 |
| VASP | r2scan+rvv10 (spin) | 500 | Ag2Cl4 | 24.222 | 52 | −63.69394 |  | 0.0223 |
| VASP | r2scan+rvv10 (spin) | 500 | Ag1Cl2 | 24.222 | 60 | −31.86317 |  | 0.0049 |
| VASP | r2scan+rvv10 (spin) | 500 | Ag2Cl4 | 24.222 | 33 | −63.72722 |  | 0.0068 |
| VASP | r2scan+rvv10 (spin) | 500 | Ag1Cl2 | 24.222 | 57 | −31.86341 |  | 0.0052 |
| VASP | r2scan+rvv10 (spin) | 500 | Ag2Cl4 | 24.222 | 34 | −63.75228 |  | 0.0378 |
| VASP | r2scan+rvv10 (spin) | 500 | Ag2Cl4 | 24.222 | 34 | −63.75213 |  | 0.0363 |
| VASP | r2scan+rvv10 (spin) | 600 | Ag2Cl4 | 24.222 | 43 | −63.80081 | −0.020 | 0.0399 |
| VASP | r2scan+rvv10 (spin) | 500 | Nb4Cl12O4 | 25.081 | 6 | −234.82590 |  | 0.0686 |
| VASP | r2scan+rvv10 | 600 | Nb4Cl12O4 | 22.769 | 4 | −235.03999 | 0.025 | 0.0075 |
| VASP | r2scan+rvv10 | 600 | Nb4Cl12O4 | 22.769 | 12 | −235.04470 | 0.099 | 0.0101 |
